# A swap for F1-1: Y12ZnSn4

Its self-consistent runs, the preliminary ones and those for corrections included. Energies and band edges depend on the cutoff and k-points, and different programs and functionals share no zero
| Program | Functional | Cutoff (eV) | Cell | Å³/atom | k-points | Energy (eV) | Pressure (GPa) | Largest force (eV/Å) |
| --- | --- | --- | --- | --- | --- | --- | --- | --- |
| Our DFT code | r2scan+rvv10 | 500 | Y12Zn1Sn4 | 28.769 | 9 | −73779.66858 | −0.105 | 0.0418 |
| Our DFT code | r2scan+rvv10 | 500 | Y12Zn1Sn4 | 28.722 | 27 | −73779.66462 | −0.005 | 0.0037 |
| Our DFT code | r2scan+rvv10 | 500 | Y12Zn1Sn4 | 28.722 | 60 | −73779.66636 | −0.007 | 0.0058 |
| Our DFT code | r2scan+rvv10 | 500 | Y36Sn12Zn3 | 28.722 | 6 | −221338.85347 | −0.049 | 0.0097 |
| Our DFT code | r2scan+rvv10 | 500 | Y36Sn12Zn3 | 28.722 | 6 | −221338.27335 | 0.049 | 0.0031 |
| Our DFT code | r2scan+rvv10 | 500 | Y36Zn3Sn12 | 28.722 | 8 | −221337.72090 | 0.127 | 0.0052 |
| Our DFT code | r2scan+rvv10 | 500 | Y12Zn1Sn4 | 28.722 | 86 | −73779.66816 | 0.005 | 0.0110 |
| Our DFT code | r2scan+rvv10 | 500 | Y12Zn1Sn4 | 28.722 | 32 | −73779.66743 |  |  |
| Our DFT code | r2scan+rvv10 | 500 | Y12Zn1Sn4 | 28.722 | 15 | −73779.66586 | 0.006 | 0.0127 |
| Our DFT code | r2scan+rvv10 | 500 | Y36Sn12Zn3 | 28.722 | 31 | −221338.85653 | −0.048 | 0.0169 |
| Our DFT code | r2scan+rvv10 | 500 | Y36Zn3Sn12 | 28.722 | 6 | −221338.99762 | 0.001 | 0.0101 |
| Our DFT code | r2scan+rvv10 | 500 | Y36Sn12Zn3 | 28.722 | 8 | −221335.51376 | 0.272 | 0.0015 |
| Our DFT code | r2scan+rvv10 | 500 | Y36Sn12Zn3 | 28.722 | 8 | −221335.32645 | 0.187 | 0.0202 |
| Our DFT code | r2scan+rvv10 | 500 | Sn12Y36Zn3 | 28.722 | 8 | −221335.36374 | −0.066 | 0.0090 |
| Our DFT code | r2scan+rvv10 | 500 | Y36Sn12Zn3 | 28.722 | 52 | −221335.50790 | 0.271 | 0.0155 |
| Our DFT code | r2scan+rvv10 | 500 | Y36Zn3Sn12 | 28.722 | 8 | −221338.99759 | −0.000 | 0.0147 |
